# Thermal expansion and heat capacity: Na2Cu4TeCl8, polymorph S39

The nominal charges in Na2Cu4TeCl8 are Na +1, Cu +2, Te -2 and Cl -1.

Thermal expansion and heat capacity of polymorph S39, from harmonic phonons in the learned potential
| At 300 K | Value | Error bar | The bar covers |
| --- | --- | --- | --- |
| Volume expansion, first order (10⁻⁶/K) | 84.4 | ±28.7 | supercell, mesh and strain; the two theories |
| Volume expansion, quasi-harmonic over volume (10⁻⁶/K) | 113.1 | ±29.2 | the two theories; the fit's range |
| Grüneisen parameter, αBV/Cv | 1.12 | ±0.38 | supercell, mesh and strain; the two theories |
| Cp (J/(K mol of atoms)) | 24.87 | ±0.44 | supercell, mesh and strain; the expansion's bar |
| Vibrational entropy (J/(K mol of atoms)) | 40.48 | ±0.04 | supercell, mesh and strain |
| Static bulk modulus (GPa) | 22.9 | ±0.1 | supercell, mesh and strain |
| Bulk modulus, quasi-harmonic over volume (GPa) | 17.6 | ±0.4 | the fit's range |
| Cp (J/(g K)) | 0.524 | ±0.009 | supercell, mesh and strain; the expansion's bar |
| Debye temperature of the hot limit, from the mean square frequency (K) | 299 | not calculated | nothing |

Linear expansion of S39 at 300 K, to first order (10⁻⁶/K)
| Run | Along a | Along b | Along c | Least principal value | Middle | Greatest |
| --- | --- | --- | --- | --- | --- | --- |
| Main | 20.2 | 18.7 | 41.5 | −45.8 | 31.3 | 99.0 |
| Repeated with other settings | 23.7 | 16.9 | 40.0 | −22.9 | 27.9 | 78.9 |

Against temperature
| T (K) | Volume expansion, first order (10⁻⁶/K) | Volume expansion, quasi-harmonic over volume (10⁻⁶/K) | Cp, first order (J/(g K)) | Bulk modulus, quasi-harmonic over volume (GPa) |
| --- | --- | --- | --- | --- |
| 100 | 62.4 | 68.3 | 0.376 | 21.0 |
| 200 | 80.0 | 95.7 | 0.488 | 19.4 |
| 300 | 84.4 | 113.1 | 0.524 | 17.6 |

Sources of the error bar on the first-order volume expansion of S39, added in quadrature
| Source | Arithmetic | Change (10⁻⁶/K) |
| --- | --- | --- |
| supercell, mesh and strain | 83.87 − 84.42 | −0.55 |
| the two theories | 113.14 − 84.42 | 28.72 |

Limits and warnings
No bar covers anharmonicity beyond the quasi-harmonic level or the functional's error.
For these phonons DFT's structure of S39 was relaxed afresh in the learned potential, which changed it by 2.1% in volume and up to 0.64 Å in an atom's place. The phonons are those of the result, which can differ from the search's structure too.
In S39 46% of the rms force at 300 K isn't harmonic, so its values at that temperature and above are rough.
No separate long-range electric term is added to the phonons, so the splitting of longitudinal from transverse optical modes is missing at Γ and rough near it.
Values above room temperature assume that the phase survives.

Wall time and hardware
The relaxation and the phonons at rest, under strain and at each volume, with their tests, in the learned potential, for S39 (30 atoms in the cell): 30 s on one H100 and 20 CPU cores, both shared with up to five other calculations.
